# Searches of neighbouring compositions: AlCrGaAgBr8O

DFT here is VASP in r²SCAN+rVV10. “The potential” is a learned interatomic potential.

AlCrGa2AgBr11O, as DFT relaxed it:
P1; a 8.243, b 8.853, c 9.417, α 91.0, β 113.5, γ 116.7
Al 0.481 0.642 0.600
Cr 0.518 0.772 0.914
Ga 0.677 0.175 0.119
Ga 0.069 0.561 0.658
Ag 0.541 0.500 0.290
Br 0.795 0.822 0.833
Br 0.193 0.690 0.937
Br 0.774 0.957 0.195
Br 0.432 0.370 0.531
Br 0.508 0.509 0.997
Br 0.529 0.058 0.838
Br 0.883 0.266 0.594
Br 0.420 0.138 0.182
Br 0.946 0.727 0.509
Br 0.469 0.782 0.399
Br 0.966 0.438 0.208
O 0.336 0.649 0.692
Al has 4 Br/O at 1.75–2.39 Å; Cr has 6 Br/O at 1.94–2.62 Å; Ga has 4 Br/O at 1.86–2.44 Å; Ag has 5 Br at 2.67–3.07 Å.

The relaxation of AlCrGa2AgBr11O on the coarser k-mesh, printed by the script:
step   energy/eV  volume/Å³  force/(eV/Å)  pressure/GPa  cycles
   1  -231.85289     544.34        0.1734         0.496      43
   2  -231.85083    555.291        0.1659          0.34      15
   3  -231.86573    546.797        0.0179         0.027      16

VASP's OSZICAR for AlCrGa2AgBr11O, on the final 4×3×3 k-mesh:
       N       E                     dE             d eps       ncg     rms          rms(c)
DAV:   1     0.174382083350E+04    0.17438E+04   -0.68561E+04  8048   0.159E+03
DAV:   2     0.476456821821E+02   -0.16962E+04   -0.16016E+04 11360   0.647E+02
DAV:   3    -0.251208303058E+03   -0.29885E+03   -0.28925E+03 12928   0.273E+02
DAV:   4    -0.275513815817E+03   -0.24306E+02   -0.23597E+02 12712   0.820E+01
DAV:   5    -0.277150556604E+03   -0.16367E+01   -0.16016E+01 12616   0.230E+01
DAV:   6    -0.277297218267E+03   -0.14666E+00   -0.14517E+00 12104   0.640E+00    0.275E+01
DAV:   7    -0.231865282226E+03    0.45432E+02   -0.50684E+01 13472   0.688E+01    0.137E+01
DAV:   8    -0.231748649132E+03    0.11663E+00   -0.63637E+00 13528   0.263E+01    0.959E+00
DAV:   9    -0.231748877486E+03   -0.22835E-03   -0.14500E+00 14208   0.113E+01    0.645E+00
DAV:  10    -0.231782961449E+03   -0.34084E-01   -0.67568E-01 13544   0.641E+00    0.395E+00
DAV:  11    -0.231856030883E+03   -0.73069E-01   -0.38612E-01 13992   0.777E+00    0.137E+00
DAV:  12    -0.231868302519E+03   -0.12272E-01   -0.98931E-02 12088   0.217E+00    0.151E+00
DAV:  13    -0.231870128474E+03   -0.18260E-02   -0.10082E-02 14040   0.983E-01    0.208E+00
DAV:  14    -0.231866329933E+03    0.37985E-02   -0.26882E-02 13656   0.282E+00    0.143E+00
DAV:  15    -0.231867998803E+03   -0.16689E-02   -0.16103E-02 13128   0.571E-01    0.132E+00
DAV:  16    -0.231867798357E+03    0.20045E-03   -0.18065E-03 13424   0.530E-01    0.152E+00
DAV:  17    -0.231867799796E+03   -0.14389E-05   -0.12100E-03 13728   0.251E-01    0.147E+00
DAV:  18    -0.231868036046E+03   -0.23625E-03   -0.22875E-03 13432   0.792E-01    0.946E-01
DAV:  19    -0.231867759203E+03    0.27684E-03   -0.80817E-04 12600   0.260E-01    0.780E-01
DAV:  20    -0.231867370646E+03    0.38856E-03   -0.36698E-04 13120   0.243E-01    0.617E-01
DAV:  21    -0.231867092977E+03    0.27767E-03   -0.32145E-04 13296   0.167E-01    0.427E-01
DAV:  22    -0.231866973129E+03    0.11985E-03   -0.57820E-05 10976   0.682E-02    0.323E-01
DAV:  23    -0.231866805704E+03    0.16743E-03   -0.56847E-05 11384   0.853E-02    0.174E-01
DAV:  24    -0.231866732785E+03    0.72919E-04   -0.41691E-05  9984   0.507E-02    0.102E-01
DAV:  25    -0.231866709534E+03    0.23251E-04   -0.11492E-05  7448   0.369E-02    0.799E-02
DAV:  26    -0.231866679123E+03    0.30411E-04   -0.84851E-06  6912   0.362E-02    0.471E-02
DAV:  27    -0.231866675616E+03    0.35072E-05   -0.10450E-05  7320   0.211E-02
   1 F= -.23186668E+03 E0= -.23186668E+03  d E =-.727507E-24  mag=     3.0000

Al2CrGa2Ag2Br13O2, as DFT relaxed it:
P1; a 10.413, b 11.661, c 12.908, α 100.5, β 106.8, γ 115.7
Al 0.161 0.796 0.006
Al 0.277 0.705 0.880
Al 0.737 0.875 0.448
Al 0.961 0.950 0.374
Cr 0.746 0.205 0.959
Cr 0.388 0.039 0.924
Ga 0.082 0.470 0.975
Ga 0.862 0.654 0.401
Ga 0.513 0.471 0.522
Ga 0.912 0.200 0.479
Ag 0.575 0.656 0.139
Ag 0.476 0.148 0.267
Ag 0.349 0.484 0.714
Ag 0.973 0.988 0.841
Br 0.682 0.197 0.475
Br 0.642 0.118 0.099
Br 0.272 0.411 0.005
Br 0.910 0.744 0.904
Br 0.373 0.328 0.332
Br 0.133 0.596 0.686
Br 0.675 0.487 0.223
Br 0.510 0.705 0.925
Br 0.971 0.449 0.113
Br 0.251 0.867 0.203
Br 0.286 0.116 0.054
Br 0.547 0.279 0.922
Br 0.524 0.985 0.805
Br 0.163 0.974 0.747
Br 0.547 0.392 0.675
Br 0.016 0.317 0.373
Br 0.486 0.721 0.312
Br 0.919 0.114 0.999
Br 0.107 0.697 0.432
Br 0.843 0.301 0.814
Br 0.222 0.073 0.470
Br 0.793 0.604 0.560
Br 0.743 0.943 0.627
Br 0.088 0.256 0.669
Br 0.425 0.618 0.565
Br 0.870 0.863 0.177
O 0.165 0.638 0.960
O 0.292 0.861 0.939
O 0.859 0.814 0.421
O 0.847 0.017 0.413
Al has 4 Br/O at 1.76–2.32 Å; Cr has 6 Br/O at 1.96–2.64 Å; Ga has 4 Br/O at 1.84–2.47 Å; Ag has 5 Br at 2.64–3.20 Å.

The relaxation of Al2CrGa2Ag2Br13O2 on the coarser k-mesh, printed by the script:
step   energy/eV  volume/Å³  force/(eV/Å)  pressure/GPa  cycles
   1  -593.55817     1256.6        0.1896         0.514      34
   2  -593.54953   1281.893        0.1721         0.252      19
   3  -593.59334   1263.131        0.0365        -0.011      12

VASP's OSZICAR for Al2CrGa2Ag2Br13O2, on the final 3×3×2 k-mesh:
       N       E                     dE             d eps       ncg     rms          rms(c)
DAV:   1     0.453452311544E+04    0.45345E+04   -0.18226E+05 10104   0.170E+03
DAV:   2     0.181047180848E+03   -0.43535E+04   -0.41009E+04 11616   0.601E+02
DAV:   3    -0.609727942874E+03   -0.79078E+03   -0.75868E+03 17728   0.334E+02
DAV:   4    -0.708487236001E+03   -0.98759E+02   -0.95299E+02 18760   0.141E+02
DAV:   5    -0.718596514905E+03   -0.10109E+02   -0.96821E+01 18864   0.509E+01
DAV:   6    -0.720483830385E+03   -0.18873E+01   -0.18144E+01 18816   0.160E+01    0.459E+01
DAV:   7    -0.598161689826E+03    0.12232E+03   -0.19316E+02 16944   0.737E+01    0.409E+01
DAV:   8    -0.592960041653E+03    0.52016E+01   -0.97544E+01 17896   0.887E+01    0.195E+01
DAV:   9    -0.593525711737E+03   -0.56567E+00   -0.80764E+00 18280   0.130E+01    0.145E+01
DAV:  10    -0.593267005481E+03    0.25871E+00   -0.58496E+00 17992   0.187E+01    0.806E+00
DAV:  11    -0.593549842913E+03   -0.28284E+00   -0.20361E+00 17616   0.108E+01    0.513E+00
DAV:  12    -0.593630889375E+03   -0.81046E-01   -0.80869E-01 17720   0.933E+00    0.226E+00
DAV:  13    -0.593619778084E+03    0.11111E-01   -0.20354E-01 17072   0.413E+00    0.172E+00
DAV:  14    -0.593625821015E+03   -0.60429E-02   -0.76272E-02 18688   0.127E+00    0.197E+00
DAV:  15    -0.593627243021E+03   -0.14220E-02   -0.14923E-02 16568   0.129E+00    0.240E+00
DAV:  16    -0.593629734403E+03   -0.24914E-02   -0.43045E-02 13176   0.286E+00    0.998E-01
DAV:  17    -0.593639203817E+03   -0.94694E-02   -0.77236E-02 18000   0.116E+00    0.105E+00
DAV:  18    -0.593635892853E+03    0.33110E-02   -0.86652E-03 17528   0.614E-01    0.105E+00
DAV:  19    -0.593636132004E+03   -0.23915E-03   -0.24154E-03 18464   0.202E-01    0.107E+00
DAV:  20    -0.593634385926E+03    0.17461E-02   -0.13633E-03 15736   0.409E-01    0.125E+00
DAV:  21    -0.593628305254E+03    0.60807E-02   -0.71382E-03 16608   0.115E+00    0.959E-01
DAV:  22    -0.593627337159E+03    0.96810E-03   -0.35785E-03 17872   0.323E-01    0.881E-01
DAV:  23    -0.593627031957E+03    0.30520E-03   -0.71086E-04 17272   0.193E-01    0.721E-01
DAV:  24    -0.593627037449E+03   -0.54927E-05   -0.26292E-04 14608   0.677E-02    0.682E-01
DAV:  25    -0.593627052954E+03   -0.15505E-04   -0.49636E-05 10408   0.482E-02    0.665E-01
DAV:  26    -0.593626707027E+03    0.34593E-03   -0.11618E-04 12720   0.129E-01    0.620E-01
DAV:  27    -0.593625704926E+03    0.10021E-02   -0.13046E-03 15768   0.357E-01    0.663E-01
DAV:  28    -0.593625590417E+03    0.11451E-03   -0.15433E-03 18008   0.221E-01    0.561E-01
DAV:  29    -0.593625702310E+03   -0.11189E-03   -0.64907E-05 10376   0.742E-02    0.466E-01
DAV:  30    -0.593625762506E+03   -0.60197E-04   -0.63737E-05 10376   0.740E-02    0.385E-01
DAV:  31    -0.593625830198E+03   -0.67691E-04   -0.21278E-04 13520   0.106E-01    0.288E-01
DAV:  32    -0.593625844899E+03   -0.14701E-04   -0.68988E-05  9720   0.395E-02    0.274E-01
DAV:  33    -0.593625928932E+03   -0.84033E-04   -0.11200E-05  7584   0.440E-02    0.202E-01
DAV:  34    -0.593626044950E+03   -0.11602E-03   -0.19450E-04 13728   0.135E-01    0.934E-02
DAV:  35    -0.593626065116E+03   -0.20166E-04   -0.95989E-05 11680   0.456E-02    0.793E-02
DAV:  36    -0.593626071877E+03   -0.67612E-05   -0.52636E-06  7600   0.215E-02
   1 F= -.59362607E+03 E0= -.59362607E+03  d E =-.567621E-51  mag=     5.9998

AlCrGaAg2Br9O, as DFT relaxed it:
P1; a 6.840, b 7.362, c 16.474, α 100.7, β 98.4, γ 96.9
Al 0.499 0.982 0.605
Al 0.008 0.048 0.610
Cr 0.810 0.017 0.772
Cr 0.308 0.007 0.772
Ga 0.716 0.184 0.276
Ga 0.113 0.718 0.123
Ag 0.632 0.851 0.031
Ag 0.772 0.493 0.493
Ag 0.193 0.245 0.012
Ag 0.236 0.949 0.372
Br 0.394 0.572 0.091
Br 0.106 0.265 0.800
Br 0.351 0.970 0.921
Br 0.011 0.760 0.742
Br 0.050 0.357 0.591
Br 0.427 0.688 0.517
Br 0.039 0.255 0.355
Br 0.571 0.894 0.295
Br 0.188 0.040 0.143
Br 0.866 0.577 0.006
Br 0.595 0.267 0.791
Br 0.856 0.031 0.925
Br 0.520 0.760 0.744
Br 0.487 0.188 0.513
Br 0.941 0.848 0.478
Br 0.547 0.424 0.329
Br 0.023 0.650 0.247
Br 0.710 0.192 0.133
O 0.770 0.017 0.650
O 0.266 0.014 0.651
Al has 4 Br/O at 1.85–2.34 Å; Cr has 6 Br/O at 1.98–2.51 Å; Ga has 4 Br at 2.32–2.39 Å; Ag has 4 or 5 Br at 2.62–2.97 Å.

The relaxation of AlCrGaAg2Br9O on the coarser k-mesh, printed by the script:
step   energy/eV  volume/Å³  force/(eV/Å)  pressure/GPa  cycles
   1   -421.5013    792.875        0.1645         0.632      30
   2  -421.49631    808.831         0.154         0.237      19
   3  -421.53446    797.211        0.0294         0.037      14

VASP's OSZICAR for AlCrGaAg2Br9O, on the final 4×3×2 k-mesh:
       N       E                     dE             d eps       ncg     rms          rms(c)
DAV:   1     0.421590956373E+04    0.42159E+04   -0.13440E+05 10760   0.176E+03
DAV:   2     0.272883812028E+03   -0.39430E+04   -0.37326E+04 13520   0.755E+02
DAV:   3    -0.418571360998E+03   -0.69146E+03   -0.65525E+03 18792   0.389E+02
DAV:   4    -0.509356615442E+03   -0.90785E+02   -0.86157E+02 18912   0.141E+02
DAV:   5    -0.519928855395E+03   -0.10572E+02   -0.10109E+02 19144   0.597E+01
DAV:   6    -0.521809130476E+03   -0.18803E+01   -0.18153E+01 19136   0.184E+01    0.367E+01
DAV:   7    -0.421812096077E+03    0.99997E+02   -0.10824E+02 17544   0.790E+01    0.161E+01
DAV:   8    -0.421704600324E+03    0.10750E+00   -0.14520E+01 18576   0.213E+01    0.128E+01
DAV:   9    -0.421477366954E+03    0.22723E+00   -0.34221E+00 18568   0.116E+01    0.838E+00
DAV:  10    -0.421481309120E+03   -0.39422E-02   -0.17569E+00 17840   0.772E+00    0.364E+00
DAV:  11    -0.421590363821E+03   -0.10905E+00   -0.68127E-01 17824   0.549E+00    0.184E+00
DAV:  12    -0.421595775440E+03   -0.54116E-02   -0.71863E-02 18808   0.180E+00    0.193E+00
DAV:  13    -0.421599117878E+03   -0.33424E-02   -0.10674E-02 18984   0.670E-01    0.242E+00
DAV:  14    -0.421589631074E+03    0.94868E-02   -0.76482E-02 17600   0.248E+00    0.914E-01
DAV:  15    -0.421593980181E+03   -0.43491E-02   -0.46052E-02 18696   0.826E-01    0.923E-01
DAV:  16    -0.421594253085E+03   -0.27290E-03   -0.37000E-03 17632   0.297E-01    0.112E+00
DAV:  17    -0.421593957981E+03    0.29510E-03   -0.99401E-04 17720   0.199E-01    0.138E+00
DAV:  18    -0.421593250066E+03    0.70791E-03   -0.22881E-03 17128   0.439E-01    0.191E+00
DAV:  19    -0.421592316136E+03    0.93393E-03   -0.15373E-03 17448   0.221E-01    0.218E+00
DAV:  20    -0.421591870930E+03    0.44521E-03   -0.25392E-03 17528   0.373E-01    0.289E+00
DAV:  21    -0.421591969001E+03   -0.98070E-04   -0.22697E-03 18456   0.258E-01    0.353E+00
DAV:  22    -0.421591923252E+03    0.45748E-04   -0.75086E-04 17224   0.142E-01    0.375E+00
DAV:  23    -0.421591932741E+03   -0.94887E-05   -0.42875E-04 17096   0.102E-01    0.406E+00
DAV:  24    -0.421591995665E+03   -0.62924E-04   -0.30946E-04 15744   0.816E-02    0.433E+00
DAV:  25    -0.421592004609E+03   -0.89440E-05   -0.16533E-04 14240   0.536E-02    0.438E+00
DAV:  26    -0.421591927884E+03    0.76725E-04   -0.39830E-05  9408   0.723E-02    0.399E+00
DAV:  27    -0.421591760409E+03    0.16747E-03   -0.15523E-04 16224   0.737E-02    0.355E+00
DAV:  28    -0.421591566410E+03    0.19400E-03   -0.49589E-04 17096   0.115E-01    0.295E+00
DAV:  29    -0.421591026899E+03    0.53951E-03   -0.23029E-03 17968   0.223E-01    0.194E+00
DAV:  30    -0.421590821426E+03    0.20547E-03   -0.88946E-04 17176   0.143E-01    0.153E+00
DAV:  31    -0.421589884672E+03    0.93675E-03   -0.14329E-03 18032   0.204E-01    0.774E-01
DAV:  32    -0.421589334664E+03    0.55001E-03   -0.10261E-03 17232   0.171E-01    0.235E-01
DAV:  33    -0.421588617326E+03    0.71734E-03   -0.43329E-04 17856   0.125E-01    0.478E-01
DAV:  34    -0.421588436959E+03    0.18037E-03   -0.24644E-04 17184   0.742E-02    0.653E-01
DAV:  35    -0.421588397991E+03    0.38967E-04   -0.51335E-05  9976   0.414E-02    0.652E-01
DAV:  36    -0.421588442705E+03   -0.44713E-04   -0.50612E-05 10736   0.691E-02    0.538E-01
DAV:  37    -0.421588432316E+03    0.10388E-04   -0.94009E-05 14432   0.412E-02    0.507E-01
DAV:  38    -0.421588468006E+03   -0.35690E-04   -0.14996E-05  9040   0.363E-02    0.442E-01
DAV:  39    -0.421588544903E+03   -0.76897E-04   -0.21987E-05  9136   0.513E-02    0.320E-01
DAV:  40    -0.421588561008E+03   -0.16105E-04   -0.28770E-05  9152   0.366E-02    0.287E-01
DAV:  41    -0.421588584581E+03   -0.23573E-04   -0.29271E-05  9864   0.340E-02    0.256E-01
DAV:  42    -0.421588599664E+03   -0.15082E-04   -0.56147E-06  7600   0.263E-02    0.235E-01
DAV:  43    -0.421588674471E+03   -0.74808E-04   -0.81123E-06  7976   0.321E-02    0.135E-01
DAV:  44    -0.421588728777E+03   -0.54305E-04   -0.59545E-06  7680   0.293E-02    0.630E-02
DAV:  45    -0.421588758372E+03   -0.29595E-04   -0.52753E-06  7560   0.270E-02    0.259E-02
DAV:  46    -0.421588766167E+03   -0.77945E-05   -0.48070E-06  7480   0.279E-02
   1 F= -.42158877E+03 E0= -.42158877E+03  d E =-.528818E-23  mag=     6.0000

Al2Cr2GaAg2Br13O2, as DFT relaxed it:
P1; a 8.272, b 9.822, c 17.738, α 79.1, β 78.6, γ 65.9
Al 0.124 0.037 0.989
Al 0.253 0.671 0.332
Al 0.927 0.222 0.829
Al 0.102 0.930 0.835
Cr 0.399 0.456 0.447
Cr 0.187 0.761 0.528
Cr 0.966 0.085 0.661
Cr 0.287 0.123 0.484
Ga 0.467 0.314 0.281
Ga 0.910 0.471 0.051
Ag 0.440 0.666 0.124
Ag 0.807 0.674 0.432
Ag 0.037 0.474 0.647
Ag 0.597 0.037 0.841
Br 0.301 0.151 0.337
Br 0.010 0.058 0.504
Br 0.372 0.406 0.160
Br 0.903 0.213 0.068
Br 0.452 0.841 0.493
Br 0.695 0.467 0.411
Br 0.765 0.167 0.276
Br 0.974 0.741 0.295
Br 0.115 0.398 0.476
Br 0.118 0.815 0.055
Br 0.841 0.528 0.175
Br 0.558 0.172 0.473
Br 0.391 0.812 0.246
Br 0.681 0.051 0.689
Br 0.657 0.603 0.987
Br 0.796 0.357 0.645
Br 0.888 0.747 0.555
Br 0.403 0.041 0.984
Br 0.402 0.803 0.819
Br 0.140 0.805 0.668
Br 0.627 0.311 0.870
Br 0.920 0.799 0.874
Br 0.368 0.498 0.585
Br 0.263 0.114 0.626
Br 0.183 0.452 0.985
Br 0.058 0.396 0.803
O 0.378 0.474 0.338
O 0.252 0.673 0.431
O 0.996 0.083 0.766
O 0.049 0.072 0.899
Al has 4 Br/O at 1.75–2.36 Å; Cr has 6 Br/O at 1.92–2.78 Å; Ga has 4 Br/O at 1.85–2.52 Å; Ag has 4 or 5 Br at 2.64–3.14 Å.

The relaxation of Al2Cr2GaAg2Br13O2 on the coarser k-mesh, printed by the script:
step   energy/eV  volume/Å³  force/(eV/Å)  pressure/GPa  cycles
   1  -604.91523   1272.404        0.1571         0.477      25
   2  -604.90877   1298.016        0.1545         0.255      16
   3  -604.95352   1279.765        0.0314         0.028      15

VASP's OSZICAR for Al2Cr2GaAg2Br13O2, on the final 3×3×2 k-mesh:
       N       E                     dE             d eps       ncg     rms          rms(c)
DAV:   1     0.584822984324E+04    0.58482E+04   -0.17313E+05 10560   0.169E+03
DAV:   2     0.508371264724E+03   -0.53399E+04   -0.50717E+04 13088   0.702E+02
DAV:   3    -0.511700677092E+03   -0.10201E+04   -0.97050E+03 18592   0.429E+02
DAV:   4    -0.696887758918E+03   -0.18519E+03   -0.17565E+03 18960   0.212E+02
DAV:   5    -0.732339737757E+03   -0.35452E+02   -0.33864E+02 18960   0.113E+02
DAV:   6    -0.741784022158E+03   -0.94443E+01   -0.89972E+01 18960   0.489E+01    0.492E+01
DAV:   7    -0.603150428823E+03    0.13863E+03   -0.15769E+02 17272   0.893E+01    0.239E+01
DAV:   8    -0.604107073454E+03   -0.95664E+00   -0.37026E+01 18464   0.404E+01    0.176E+01
DAV:   9    -0.604537645988E+03   -0.43057E+00   -0.92436E+00 18792   0.197E+01    0.135E+01
DAV:  10    -0.604652310740E+03   -0.11466E+00   -0.36789E+00 18256   0.122E+01    0.790E+00
DAV:  11    -0.604899997163E+03   -0.24769E+00   -0.21315E+00 18208   0.101E+01    0.261E+00
DAV:  12    -0.604962124137E+03   -0.62127E-01   -0.57106E-01 18280   0.634E+00    0.164E+00
DAV:  13    -0.604969685194E+03   -0.75611E-02   -0.10036E-01 18760   0.204E+00    0.142E+00
DAV:  14    -0.604971728978E+03   -0.20438E-02   -0.18150E-02 18944   0.106E+00    0.146E+00
DAV:  15    -0.604973443408E+03   -0.17144E-02   -0.62725E-03 18752   0.429E-01    0.180E+00
DAV:  16    -0.604970878078E+03    0.25653E-02   -0.32984E-02 17088   0.141E+00    0.717E-01
DAV:  17    -0.604972081023E+03   -0.12029E-02   -0.20303E-02 18776   0.647E-01    0.794E-01
DAV:  18    -0.604971594618E+03    0.48641E-03   -0.34435E-03 18168   0.331E-01    0.103E+00
DAV:  19    -0.604971425755E+03    0.16886E-03   -0.20022E-03 17768   0.259E-01    0.101E+00
DAV:  20    -0.604971238260E+03    0.18749E-03   -0.11488E-03 17544   0.171E-01    0.863E-01
DAV:  21    -0.604970937512E+03    0.30075E-03   -0.86188E-04 16928   0.200E-01    0.531E-01
DAV:  22    -0.604970832981E+03    0.10453E-03   -0.66745E-04 16256   0.104E-01    0.447E-01
DAV:  23    -0.604970821833E+03    0.11148E-04   -0.28740E-04 15232   0.779E-02    0.475E-01
DAV:  24    -0.604970871985E+03   -0.50152E-04   -0.12350E-04 10592   0.524E-02    0.571E-01
DAV:  25    -0.604970727397E+03    0.14459E-03   -0.88469E-05  9104   0.765E-02    0.441E-01
DAV:  26    -0.604970475179E+03    0.25222E-03   -0.28398E-04 16320   0.115E-01    0.177E-01
DAV:  27    -0.604970458152E+03    0.17027E-04   -0.77662E-05 10192   0.556E-02    0.176E-01
DAV:  28    -0.604970428476E+03    0.29676E-04   -0.32353E-05  8352   0.456E-02    0.164E-01
DAV:  29    -0.604970374265E+03    0.54211E-04   -0.25943E-05  8136   0.458E-02    0.113E-01
DAV:  30    -0.604970327701E+03    0.46564E-04   -0.26760E-05  8232   0.357E-02    0.681E-02
DAV:  31    -0.604970305793E+03    0.21908E-04   -0.16787E-05  8088   0.436E-02    0.483E-02
DAV:  32    -0.604970287960E+03    0.17832E-04   -0.12456E-05  7824   0.306E-02    0.299E-02
DAV:  33    -0.604970295983E+03   -0.80228E-05   -0.88364E-06  7560   0.354E-02
   1 F= -.60497030E+03 E0= -.60497030E+03  d E =-.204117E-28  mag=    12.0001

AgBr, as DFT relaxed it:
Fm-3m; a 5.739, b 5.739, c 5.739, α 90.0, β 90.0, γ 90.0
Ag 4a 0.000 0.000 0.000
Br 4b 0.500 0.000 0.000
Ag has 6 Br at 2.87 Å.

The relaxation of AgBr on the coarser k-mesh, printed by the script:
step  energy/eV  volume/Å³  force/(eV/Å)  pressure/GPa  cycles
   1  -32.69625     48.639             0        -1.253       8
   2  -32.70139     47.673             0        -0.345      10
   3  -32.70182     47.264             0          0.08      11

VASP's OSZICAR for AgBr, on the final 7×7×7 k-mesh:
       N       E                     dE             d eps       ncg     rms          rms(c)
DAV:   1    -0.327128227196E+02   -0.32713E+02   -0.70250E-01  1472   0.716E+00    0.825E-01
DAV:   2    -0.327066464058E+02    0.61763E-02   -0.28067E-02  2080   0.212E+00    0.532E-01
DAV:   3    -0.327052085053E+02    0.14379E-02   -0.31036E-03  1824   0.621E-01    0.177E-01
DAV:   4    -0.327050672104E+02    0.14129E-03   -0.90049E-04  2000   0.493E-01    0.306E-02
DAV:   5    -0.327050521836E+02    0.15027E-04   -0.97331E-05  1712   0.162E-01    0.148E-02
DAV:   6    -0.327050585526E+02   -0.63691E-05   -0.10776E-05  1984   0.220E-02    0.147E-03
DAV:   7    -0.327050580504E+02    0.50224E-06   -0.35312E-07  1328   0.352E-03
   1 F= -.32705058E+02 E0= -.32705058E+02  d E =-.160947E-65

The lowest states of the two searches for Al2Cr2Ga2AgBr15O2, in the potential:
group  atoms  Å³/atom  meV/atom
P1        48    33.23       0.0
P1        48    32.54       1.3
P1        48    30.61       1.4
P1        48    32.67       3.7
P1        48    32.26       5.3
P1        48    30.70       6.2
P1        48    28.28       7.1
P1        48    28.47       9.9
P1        24    28.92      10.8
P1        48    28.09      11.7
P1        48    28.71      13.7
P1        48    29.99      15.5

The lowest of them:
P1; a 8.277, b 12.054, c 17.608, α 71.4, β 82.9, γ 73.4
Al 0.456 0.604 0.142
Al 0.426 0.562 0.329
Al 0.089 0.779 0.906
Al 0.483 0.715 0.955
Cr 0.102 0.110 0.064
Cr 0.157 0.607 0.458
Cr 0.931 0.883 0.495
Cr 0.313 0.890 0.008
Ga 0.748 0.246 0.162
Ga 0.040 0.509 0.339
Ga 0.558 0.925 0.602
Ga 0.260 0.228 0.614
Ag 0.956 0.510 0.967
Ag 0.992 0.178 0.467
Br 0.634 0.557 0.912
Br 0.754 0.448 0.147
Br 0.404 0.998 0.088
Br 0.177 0.303 0.023
Br 0.397 0.843 0.704
Br 0.151 0.092 0.928
Br 0.300 0.491 0.120
Br 0.556 0.903 0.904
Br 0.915 0.711 0.015
Br 0.022 0.124 0.207
Br 0.790 0.212 0.034
Br 0.070 0.675 0.580
Br 0.168 0.625 0.845
Br 0.879 0.650 0.240
Br 0.630 0.386 0.374
Br 0.426 0.128 0.520
Br 0.189 0.942 0.491
Br 0.384 0.148 0.734
Br 0.797 0.082 0.409
Br 0.534 0.175 0.232
Br 0.333 0.415 0.557
Br 0.005 0.810 0.376
Br 0.987 0.221 0.609
Br 0.426 0.673 0.421
Br 0.906 0.524 0.468
Br 0.824 0.941 0.626
Br 0.651 0.820 0.506
Br 0.064 0.896 0.103
Br 0.128 0.311 0.334
Br 0.957 0.956 0.816
O 0.440 0.631 0.230
O 0.471 0.720 0.054
O 0.222 0.548 0.366
O 0.267 0.791 0.943
Al has 3 or 4 Br/O at 1.67–2.42 Å; Cr has 6 Br/O at 1.93–2.61 Å; Ga has 4 Br/O at 1.85–2.43 Å; Ag has 4 Br at 2.61–2.85 Å.

The lowest states of the two searches for AlCrGaAg2Br9O, in the potential:
group  atoms  Å³/atom  meV/atom
P1        30    26.43       0.0
P1        30    26.22       0.1
P1        30    26.62       2.2
P1        30    27.53       6.7
P1        30    28.27       6.9
P1        30    26.86       7.5
P1        30    28.61      17.1
P1        30    28.61      17.1
P1        30    28.14      17.1
P1        30    28.59      17.5
P1        30    28.60      17.5
P1        60    27.91      18.6

The lowest of them:
P1; a 6.788, b 7.350, c 16.528, α 100.6, β 98.6, γ 96.6
Al 0.498 0.979 0.605
Al 0.008 0.049 0.610
Cr 0.812 0.018 0.773
Cr 0.311 0.010 0.772
Ga 0.717 0.181 0.276
Ga 0.110 0.718 0.124
Ag 0.625 0.853 0.031
Ag 0.767 0.496 0.495
Ag 0.192 0.248 0.010
Ag 0.231 0.947 0.369
Br 0.390 0.569 0.093
Br 0.106 0.267 0.798
Br 0.357 0.981 0.921
Br 0.016 0.762 0.744
Br 0.048 0.356 0.589
Br 0.427 0.681 0.521
Br 0.045 0.254 0.351
Br 0.574 0.893 0.295
Br 0.191 0.037 0.142
Br 0.860 0.580 0.009
Br 0.597 0.269 0.791
Br 0.860 0.030 0.924
Br 0.523 0.762 0.746
Br 0.482 0.177 0.510
Br 0.940 0.849 0.479
Br 0.552 0.424 0.330
Br 0.021 0.650 0.247
Br 0.711 0.190 0.134
O 0.770 0.016 0.650
O 0.267 0.015 0.651
Al has 4 Br/O at 1.85–2.33 Å; Cr has 6 Br/O at 1.98–2.50 Å; Ga has 4 Br at 2.30–2.37 Å; Ag has 4 or 5 Br at 2.60–2.98 Å.

The lowest states of the two searches for AlCr2Ga2Ag2Br13O2, in the potential:
group  atoms  Å³/atom  meV/atom
P1        22    28.01       0.0
P1        22    28.33       0.9
P1        44    27.96       1.4
P1        44    28.20       1.5
P1        44    28.20       1.9
P1        44    28.48       3.0
P1        22    27.83       3.7
P1        44    27.85      12.3
P1        44    27.51      14.6
P1        44    27.50      15.0
P1        44    27.07      16.2
P1        44    28.98      18.2

The lowest of them:
P1; a 6.955, b 9.468, c 9.628, α 77.6, β 85.6, γ 85.5
Al 0.544 0.480 0.377
Cr 0.520 0.827 0.435
Cr 0.502 0.558 0.639
Ga 0.657 0.195 0.629
Ga 0.020 0.939 0.151
Ag 0.324 0.302 0.968
Ag 0.042 0.422 0.473
Br 0.981 0.182 0.042
Br 0.319 0.391 0.260
Br 0.370 0.801 0.677
Br 0.985 0.150 0.650
Br 0.806 0.702 0.553
Br 0.621 0.467 0.877
Br 0.685 0.872 0.184
Br 0.485 0.083 0.830
Br 0.183 0.780 0.032
Br 0.615 0.086 0.427
Br 0.825 0.485 0.239
Br 0.171 0.944 0.362
Br 0.177 0.472 0.710
O 0.586 0.385 0.554
O 0.452 0.637 0.436
Al has 4 Br/O at 1.76–2.30 Å; Cr has 6 Br/O at 1.90–2.66 Å; Ga has 4 Br/O at 1.84–2.45 Å; Ag has 4 or 5 Br at 2.66–3.10 Å.

The lowest states of the two searches for Al2CrGa2Ag2Br13O2, in the potential:
group  atoms  Å³/atom  meV/atom
P1        44    28.56       0.0
P1        44    29.25       1.7
P1        44    29.24       1.8
P1        44    29.32       2.1
P1        44    28.91       2.2
P1        44    29.82       2.5
P1        22    29.03      18.5
P1        44    29.07      19.3
P1        44    28.99      19.4
P1        22    29.04      20.0
P1        44    29.05      20.0
P1        44    29.01      20.7

The lowest of them:
P1; a 10.388, b 11.661, c 12.892, α 100.4, β 106.8, γ 115.9
Al 0.159 0.793 0.005
Al 0.276 0.706 0.879
Al 0.737 0.876 0.448
Al 0.960 0.951 0.373
Cr 0.745 0.203 0.958
Cr 0.392 0.041 0.927
Ga 0.080 0.468 0.972
Ga 0.861 0.655 0.401
Ga 0.515 0.472 0.523
Ga 0.912 0.201 0.478
Ag 0.573 0.655 0.139
Ag 0.473 0.142 0.269
Ag 0.353 0.485 0.715
Ag 0.973 0.989 0.841
Br 0.686 0.201 0.477
Br 0.646 0.119 0.100
Br 0.269 0.410 0.002
Br 0.910 0.747 0.906
Br 0.375 0.328 0.334
Br 0.137 0.602 0.685
Br 0.673 0.488 0.223
Br 0.507 0.702 0.924
Br 0.970 0.447 0.110
Br 0.245 0.862 0.202
Br 0.293 0.120 0.058
Br 0.549 0.278 0.923
Br 0.523 0.983 0.805
Br 0.166 0.979 0.751
Br 0.549 0.392 0.674
Br 0.017 0.317 0.371
Br 0.486 0.723 0.311
Br 0.920 0.115 0.999
Br 0.105 0.695 0.430
Br 0.840 0.297 0.812
Br 0.221 0.072 0.470
Br 0.795 0.607 0.561
Br 0.740 0.943 0.626
Br 0.088 0.260 0.668
Br 0.425 0.616 0.564
Br 0.867 0.865 0.176
O 0.160 0.636 0.957
O 0.293 0.861 0.941
O 0.858 0.814 0.419
O 0.849 0.019 0.414
Al has 4 Br/O at 1.76–2.32 Å; Cr has 6 Br/O at 1.96–2.63 Å; Ga has 4 Br/O at 1.83–2.46 Å; Ag has 4 or 5 Br at 2.62–3.15 Å.

The lowest states of the two searches for Al2Cr2GaAg2Br13O2, in the potential:
group  atoms  Å³/atom  meV/atom
P1        44    28.92       0.0
P1        44    28.25       6.0
P1        44    28.65       6.3
P1        44    28.38       6.9
P1        44    28.91       7.7
P1        44    28.97       7.8
P1        22    25.99      15.6
P1        22    26.49      28.7
P1        44    26.68      29.9
P1        22    26.50      30.2
P1        22    26.92      35.9
P1        44    25.42      40.0

The lowest of them:
P1; a 8.261, b 9.777, c 17.697, α 79.3, β 78.7, γ 66.1
Al 0.124 0.039 0.989
Al 0.256 0.670 0.331
Al 0.927 0.223 0.829
Al 0.100 0.930 0.835
Cr 0.398 0.456 0.448
Cr 0.188 0.762 0.527
Cr 0.965 0.085 0.661
Cr 0.287 0.123 0.484
Ga 0.467 0.313 0.281
Ga 0.912 0.470 0.052
Ag 0.432 0.667 0.122
Ag 0.803 0.679 0.428
Ag 0.022 0.482 0.648
Ag 0.602 0.040 0.840
Br 0.305 0.147 0.338
Br 0.012 0.057 0.504
Br 0.372 0.403 0.160
Br 0.904 0.212 0.069
Br 0.453 0.842 0.496
Br 0.697 0.463 0.416
Br 0.763 0.169 0.277
Br 0.978 0.745 0.294
Br 0.116 0.397 0.476
Br 0.115 0.816 0.053
Br 0.851 0.523 0.177
Br 0.557 0.173 0.475
Br 0.399 0.805 0.245
Br 0.683 0.046 0.688
Br 0.660 0.603 0.990
Br 0.793 0.355 0.645
Br 0.891 0.746 0.552
Br 0.402 0.041 0.982
Br 0.399 0.799 0.820
Br 0.140 0.806 0.668
Br 0.629 0.311 0.870
Br 0.918 0.799 0.874
Br 0.363 0.501 0.585
Br 0.260 0.117 0.626
Br 0.181 0.452 0.984
Br 0.054 0.399 0.802
O 0.378 0.473 0.338
O 0.256 0.674 0.430
O 0.996 0.083 0.766
O 0.049 0.073 0.899
Al has 4 Br/O at 1.75–2.35 Å; Cr has 6 Br/O at 1.92–2.76 Å; Ga has 4 Br/O at 1.84–2.52 Å; Ag has 4 or 5 Br at 2.64–3.17 Å.

The lowest states of the two searches for AlCrGa2AgBr11O, in the potential:
group  atoms  Å³/atom  meV/atom
P1        17    32.02       0.0
P1        34    32.11       0.8
P1        34    32.17       0.9
P1        34    32.14       0.9
P1        17    32.30       1.5
P1        34    31.88       3.7
P1        17    28.62       8.9
P1        34    28.61       9.0
P1        17    28.59       9.3
P1        34    29.04      14.7
P1        34    29.16      17.6
P1        34    29.86      19.4

The lowest of them:
P1; a 8.250, b 8.846, c 9.403, α 90.7, β 113.6, γ 117.0
Al 0.480 0.642 0.601
Cr 0.519 0.771 0.915
Ga 0.677 0.174 0.118
Ga 0.070 0.562 0.659
Ag 0.544 0.501 0.291
Br 0.794 0.819 0.835
Br 0.195 0.690 0.937
Br 0.773 0.957 0.195
Br 0.431 0.372 0.528
Br 0.507 0.509 0.998
Br 0.531 0.056 0.838
Br 0.878 0.268 0.593
Br 0.420 0.135 0.181
Br 0.948 0.728 0.511
Br 0.472 0.783 0.401
Br 0.963 0.439 0.206
O 0.336 0.647 0.692
Al has 4 Br/O at 1.74–2.38 Å; Cr has 6 Br/O at 1.94–2.60 Å; Ga has 4 Br/O at 1.85–2.43 Å; Ag has 5 Br at 2.65–3.07 Å.
